# A search for the first decomposition for F1-1: CrGaS3O12

Its self-consistent runs, the preliminary ones and those for corrections included. Energies and band edges depend on the cutoff and k-points, and different programs and functionals share no zero
| Program | Functional | Cutoff (eV) | Cell | Å³/atom | k-points | Energy (eV) | Pressure (GPa) | Largest force (eV/Å) |
| --- | --- | --- | --- | --- | --- | --- | --- | --- |
| VASP | r2scan+rvv10 (spin) | 500 | S2O4 | 20.294 | 12 | −45.03893 |  | 0.1771 |
| VASP | r2scan+rvv10 | 600 | S2O4 | 16.910 | 12 | −45.15052 | −0.044 | 0.0152 |
| VASP | r2scan+rvv10 | 600 | S2O4 | 16.911 | 12 | −45.15011 | 0.001 | 0.0002 |
| VASP | r2scan+rvv10 | 600 | S2O4 | 16.911 | 42 | −45.15017 | −0.020 | 0.0004 |
| VASP | r2scan+rvv10 (spin) | 500 | Cr4S4O20 | 11.253 | 8 | −260.35743 |  | 0.3457 |
| VASP | r2scan+rvv10 (spin) | 600 | Cr4S4O20 | 10.891 | 8 | −260.70029 | 0.052 | 0.0203 |
| VASP | r2scan+rvv10 (spin) | 600 | Cr4S4O20 | 10.891 | 35 | −260.57648 | 0.121 | 0.0376 |
| VASP | r2scan+rvv10 | 500 | Cr4S4O20 | 10.891 | 16 | −255.51256 |  | 0.3279 |
| VASP | r2scan+rvv10 (spin) | 500 | Cr4S4O20 | 10.891 | 16 | −260.32650 |  | 0.1121 |
| VASP | r2scan+rvv10 (spin) | 500 | Cr4S4O20 | 10.891 | 16 | −259.05680 |  | 0.3895 |
| VASP | r2scan+rvv10 (spin) | 500 | Cr4S4O20 | 10.891 | 16 | −260.33361 |  | 0.1230 |
| VASP | r2scan+rvv10 (spin) | 500 | Cr4S4O20 | 10.891 | 16 | −259.04476 |  | 0.3866 |
| VASP | r2scan+rvv10 (spin) | 500 | Cr4S4O20 | 12.428 | 12 | −257.30930 |  | 2.2167 |
| VASP | r2scan+rvv10 (spin) | 500 | Cr4S4O20 | 12.428 | 12 | −255.87574 |  | 2.1833 |
| VASP | r2scan+rvv10 (spin) | 500 | Cr4S4O20 | 12.428 | 12 | −257.30831 |  | 2.2150 |
| VASP | r2scan+rvv10 (spin) | 600 | Cr4S4O20 | 10.891 | 20 | −260.56756 | 0.115 | 0.0754 |
| VASP | r2scan+rvv10 | 600 | S1O2 | 650.000 | 1 | −22.10580 | 0.001 | 0.0002 |
| VASP | r2scan+rvv10 | 600 | S1O2 | 650.000 | 1 | −22.10579 | 0.001 | 0.0003 |
| VASP | r2scan+rvv10 (spin) | 500 | Cr2O4 | 9.446 | 15 | −69.44684 |  | 0.5802 |
| VASP | r2scan+rvv10 (spin) | 600 | Cr2O4 | 9.347 | 24 | −69.55404 | 0.159 | 0.0104 |
| VASP | r2scan+rvv10 | 500 | Cr2O4 | 9.347 | 36 | −67.06452 |  | 0.4744 |
| VASP | r2scan+rvv10 (spin) | 500 | Cr2O4 | 9.347 | 36 | −69.50842 |  | 0.0402 |
| VASP | r2scan+rvv10 (spin) | 500 | Cr2O4 | 9.347 | 36 | −69.07031 |  | 0.0188 |
| VASP | r2scan+rvv10 (spin) | 500 | Cr4O8 | 9.347 | 27 | −138.33828 |  | 0.5509 |
| VASP | r2scan+rvv10 (spin) | 500 | Cr2O4 | 9.347 | 36 | −69.50250 |  | 0.0164 |
| VASP | r2scan+rvv10 (spin) | 500 | Cr4O8 | 9.347 | 28 | −138.38355 |  | 0.1851 |
| VASP | r2scan+rvv10 (spin) | 500 | Cr4O8 | 9.347 | 20 | −138.32255 |  | 0.5490 |
| VASP | r2scan+rvv10 (spin) | 500 | Cr2O4 | 10.667 | 33 | −68.79815 |  | 0.2759 |
| VASP | r2scan+rvv10 (spin) | 500 | Cr2O4 | 10.667 | 33 | −68.33418 |  | 0.6180 |
| VASP | r2scan+rvv10 (spin) | 500 | Cr4O8 | 10.667 | 18 | −136.88035 |  | 0.5672 |
| VASP | r2scan+rvv10 (spin) | 600 | Cr4O8 | 9.328 | 15 | −138.52763 | 0.009 | 0.0084 |
| VASP | r2scan+rvv10 (spin) | 600 | Cr2O4 | 9.347 | 90 | −69.55144 | 0.164 | 0.0389 |
| VASP | r2scan+rvv10 (spin) | 600 | Cr4O8 | 9.328 | 50 | −138.52614 | 0.021 | 0.0126 |
| VASP | r2scan+rvv10 (spin) | 500 | Cr2O6 | 15.388 | 14 | −80.70137 |  | 0.6611 |
| VASP | r2scan+rvv10 | 600 | Cr2O6 | 13.747 | 12 | −80.84546 | 0.019 | 0.0113 |
| VASP | r2scan+rvv10 | 600 | Cr2O6 | 13.747 | 12 | −80.84595 | −0.003 | 0.0037 |
| VASP | r2scan+rvv10 | 600 | Cr2O6 | 13.747 | 40 | −80.84602 | −0.048 | 0.0032 |
| VASP | r2scan+rvv10 (spin) | 500 | Cr2O6 | 15.388 | 32 | −80.69974 |  | 0.6606 |
| VASP | r2scan+rvv10 (spin) | 500 | Cr2O6 | 15.388 | 32 | −80.69974 |  | 0.6578 |
| VASP | r2scan+rvv10 | 500 | Cr2O6 | 13.747 | 14 | −80.79503 |  | 0.0299 |
| VASP | r2scan+rvv10 (spin) | 500 | Cr4O12 | 15.388 | 22 | −161.42818 |  | 0.6687 |
| VASP | r2scan+rvv10 (spin) | 500 | Cr4O6 | 9.773 | 13 | −125.14555 |  | 0.0436 |
| VASP | r2scan+rvv10 (spin) | 600 | Cr4O6 | 9.686 | 10 | −125.20748 | 0.102 | 0.0005 |
| VASP | r2scan+rvv10 | 500 | Cr4O6 | 9.686 | 13 | −117.00098 |  | 1.2994 |
| VASP | r2scan+rvv10 (spin) | 500 | Cr4O6 | 9.686 | 13 | −125.14691 |  | 0.0029 |
| VASP | r2scan+rvv10 (spin) | 500 | Cr4O6 | 9.686 | 13 | −125.13954 |  | 0.4577 |
| VASP | r2scan+rvv10 (spin) | 500 | Cr4O6 | 9.686 | 13 | −125.25606 |  | 0.2017 |
| VASP | r2scan+rvv10 (spin) | 500 | Cr4O6 | 9.686 | 13 | −125.39213 |  | 0.3998 |
| VASP | r2scan+rvv10 (spin) | 500 | Cr8O12 | 9.686 | 16 | −250.62409 |  | 0.5019 |
| VASP | r2scan+rvv10 (spin) | 600 | Cr4O6 | 9.569 | 10 | −125.51719 | 0.011 | 0.0075 |
| VASP | r2scan+rvv10 (spin) | 600 | Cr8O12 | 9.587 | 8 | −250.88161 | 0.011 | 0.0080 |
| VASP | r2scan+rvv10 (spin) | 500 | Ga4O6 | 10.505 | 20 | −99.73095 |  | 0.1002 |
| VASP | r2scan+rvv10 | 600 | Ga4O6 | 10.472 | 13 | −99.74657 | 0.013 | 0.0108 |
| VASP | r2scan+rvv10 | 600 | Ga4O6 | 10.472 | 58 | −99.75149 | 0.035 | 0.0108 |
